# A comparison of methods: Sr6Ti3Ge2RuO18

The nominal charges in Sr6Ti3Ge2RuO18 are Sr +2, Ti +4, Ge +4, Ru +4 and O -2.

VASP's OUTCAR for polymorph F1, relaxed in r2SCAN+D3(BJ)
  FREE ENERGIE OF THE ION-ELECTRON SYSTEM (eV)
  ---------------------------------------------------
  free  energy   TOTEN  =      -833.32219591 eV
  energy  without entropy=     -833.32219591  energy(sigma->0) =     -833.32219591
 Edisp (eV)   -7.38952
  in kB      -5.53085    -5.50273    -5.53998     0.01066     0.00691    -0.01403
  external pressure =       -5.52 kB  Pullay stress =        0.00 kB
 VOLUME and BASIS-vectors are now :
 -----------------------------------------------------------------------------
  energy-cutoff  :      600.00
  volume of cell :      692.75
      direct lattice vectors                 reciprocal lattice vectors
     9.461942875 -0.000071638  0.000142725     0.105686638 -0.060877235 -0.037109760
     4.723081574  8.199610458 -0.000080882     0.000000927  0.121956477 -0.000218521
     3.144437293  0.015974990  8.928985120    -0.000001689  0.000002078  0.111995402
  length of vectors
     9.461942876  9.462616511  9.466494408     0.127486617  0.121956673  0.111995402

VASP's OUTCAR for polymorph F1, relaxed in r2SCAN+D4
  FREE ENERGIE OF THE ION-ELECTRON SYSTEM (eV)
  ---------------------------------------------------
  free  energy   TOTEN  =      -830.76326964 eV
  energy  without entropy=     -830.76326964  energy(sigma->0) =     -830.76326964
  Edisp (eV):   -4.80994
  in kB      -5.74574    -5.74020    -5.79219     0.01007    -0.02654    -0.01161
  external pressure =       -5.76 kB  Pullay stress =        0.00 kB
 VOLUME and BASIS-vectors are now :
 -----------------------------------------------------------------------------
  energy-cutoff  :      600.00
  volume of cell :      694.98
      direct lattice vectors                 reciprocal lattice vectors
     9.472038564 -0.000132236  0.000125748     0.105573538 -0.060810931 -0.037069227
     4.728068553  8.208390911 -0.000026198     0.000001704  0.121825575 -0.000219226
     3.147776072  0.016040999  8.938583783    -0.000001485  0.000001213  0.111875067
  length of vectors
     9.472038566  9.472714162  9.476657193     0.127349396  0.121825772  0.111875067

VASP's OUTCAR for SrGeO3, relaxed in r2SCAN+D3(BJ)
  FREE ENERGIE OF THE ION-ELECTRON SYSTEM (eV)
  ---------------------------------------------------
  free  energy   TOTEN  =      -776.86210926 eV
  energy  without entropy=     -776.86210926  energy(sigma->0) =     -776.86210926
 Edisp (eV)   -5.21418
  in kB      -2.94024    -2.90197    -3.03468     0.03013     0.03412    -0.01657
  external pressure =       -2.96 kB  Pullay stress =        0.00 kB
 VOLUME and BASIS-vectors are now :
 -----------------------------------------------------------------------------
  energy-cutoff  :      600.00
  volume of cell :      896.56
      direct lattice vectors                 reciprocal lattice vectors
     8.643144562  0.002117428 -0.000381115     0.115704964 -0.024575208  0.007074639
     2.061972979  9.709419991  0.004312643    -0.000026570  0.103011841 -0.030247031
     0.013049895  3.137557265 10.685518398     0.000004138 -0.000042452  0.093597063
  length of vectors
     8.643144830  9.925955255 11.136639499     0.118497385  0.107360715  0.093597073

VASP's OUTCAR for SrGeO3, relaxed in r2SCAN+D4
  FREE ENERGIE OF THE ION-ELECTRON SYSTEM (eV)
  ---------------------------------------------------
  free  energy   TOTEN  =      -775.69311542 eV
  energy  without entropy=     -775.69311542  energy(sigma->0) =     -775.69311542
  Edisp (eV):   -4.03636
  in kB      -2.30392    -2.26939    -2.47205     0.03242     0.00200    -0.01434
  external pressure =       -2.35 kB  Pullay stress =        0.00 kB
 VOLUME and BASIS-vectors are now :
 -----------------------------------------------------------------------------
  energy-cutoff  :      600.00
  volume of cell :      898.52
      direct lattice vectors                 reciprocal lattice vectors
     8.648600477  0.005018369 -0.000507143     0.115640332 -0.024598463  0.007071788
     2.066532556  9.716459000  0.005012231    -0.000061508  0.102946826 -0.030227428
     0.013954184  3.140410834 10.695401307     0.000005512 -0.000049411  0.093512629
  length of vectors
     8.648601948  9.933788674 11.146927112     0.118438933  0.107292824  0.093512642

VASP's OUTCAR for SrTiO3, relaxed in r2SCAN+D3(BJ)
  FREE ENERGIE OF THE ION-ELECTRON SYSTEM (eV)
  ---------------------------------------------------
  free  energy   TOTEN  =      -142.04631891 eV
  energy  without entropy=     -142.04631891  energy(sigma->0) =     -142.04631891
 Edisp (eV)   -1.27736
  in kB      -6.57974    -6.57974    -6.60864     0.00000     0.00000     0.00000
  external pressure =       -6.59 kB  Pullay stress =        0.00 kB
 VOLUME and BASIS-vectors are now :
 -----------------------------------------------------------------------------
  energy-cutoff  :      600.00
  volume of cell :      118.26
      direct lattice vectors                 reciprocal lattice vectors
     2.755523608  1.590902297  4.495998501     0.181453717  0.104762352  0.074140001
    -2.755523608  1.590902297  4.495998501    -0.181453717  0.104762352  0.074140001
    -0.000000000 -3.181804593  4.495998501    -0.000000000 -0.209524704  0.074140001
  length of vectors
     5.507983568  5.507983568  5.507983568     0.222255127  0.222255127  0.222255127

VASP's OUTCAR for SrTiO3, relaxed in r2SCAN+D4
  FREE ENERGIE OF THE ION-ELECTRON SYSTEM (eV)
  ---------------------------------------------------
  free  energy   TOTEN  =      -141.52858107 eV
  energy  without entropy=     -141.52858107  energy(sigma->0) =     -141.52858107
  Edisp (eV):   -0.75515
  in kB      -6.80200    -6.80200    -6.88057    -0.00000     0.00000     0.00000
  external pressure =       -6.83 kB  Pullay stress =        0.00 kB
 VOLUME and BASIS-vectors are now :
 -----------------------------------------------------------------------------
  energy-cutoff  :      600.00
  volume of cell :      118.75
      direct lattice vectors                 reciprocal lattice vectors
     2.759046470  1.592936222  4.503146105     0.181222029  0.104628587  0.074022323
    -2.759046470  1.592936222  4.503146105    -0.181222029  0.104628587  0.074022323
    -0.000000000 -3.185872444  4.503146105    -0.000000000 -0.209257175  0.074022323
  length of vectors
     5.516167880  5.516167880  5.516167880     0.221963667  0.221963667  0.221963667

VASP's OUTCAR for Sr2TiRuO6, relaxed in r2SCAN+D3(BJ)
  FREE ENERGIE OF THE ION-ELECTRON SYSTEM (eV)
  ---------------------------------------------------
  free  energy   TOTEN  =      -145.07497299 eV
  energy  without entropy=     -145.06688227  energy(sigma->0) =     -145.07092763
 Edisp (eV)   -1.22590
  in kB      -5.90341    -5.90341    -4.20611     0.00018    -0.00000     0.00000
  external pressure =       -5.34 kB  Pullay stress =        0.00 kB
 VOLUME and BASIS-vectors are now :
 -----------------------------------------------------------------------------
  energy-cutoff  :      600.00
  volume of cell :      118.86
      direct lattice vectors                 reciprocal lattice vectors
    -5.511484054 -0.000000000  0.000000000    -0.181439335  0.000000000 -0.127784840
     0.000000000  5.511484054  0.000000000    -0.000000000  0.181439335 -0.127784840
     2.755742027 -2.755742027 -3.912827224    -0.000000000  0.000000000 -0.255569680
  length of vectors
     5.511484054  5.511484054  5.522539735     0.221921602  0.221921602  0.255569680

VASP's OUTCAR for Sr2TiRuO6, relaxed in r2SCAN+D4
  FREE ENERGIE OF THE ION-ELECTRON SYSTEM (eV)
  ---------------------------------------------------
  free  energy   TOTEN  =      -144.64864591 eV
  energy  without entropy=     -144.63632115  energy(sigma->0) =     -144.64248353
  Edisp (eV):   -0.79980
  in kB      -6.02944    -6.02944    -3.83582     0.00020     0.00000     0.00000
  external pressure =       -5.30 kB  Pullay stress =        0.00 kB
 VOLUME and BASIS-vectors are now :
 -----------------------------------------------------------------------------
  energy-cutoff  :      600.00
  volume of cell :      119.21
      direct lattice vectors                 reciprocal lattice vectors
    -5.516554475 -0.000000000  0.000000000    -0.181272569  0.000000000 -0.127643012
    -0.000000000  5.516554475  0.000000000    -0.000000000  0.181272569 -0.127643012
     2.758277238 -2.758277238 -3.917174868    -0.000000000  0.000000000 -0.255286025
  length of vectors
     5.516554475  5.516554475  5.528150286     0.221703592  0.221703592  0.255286025

VASP's OUTCAR for Sr3Ti2RuO9, relaxed in r2SCAN+D3(BJ)
  FREE ENERGIE OF THE ION-ELECTRON SYSTEM (eV)
  ---------------------------------------------------
  free  energy   TOTEN  =      -216.08739816 eV
  energy  without entropy=     -216.07666695  energy(sigma->0) =     -216.08203255
 Edisp (eV)   -1.86349
  in kB      -5.81368    -5.81368    -5.20994     0.00000     0.00000    -0.00000
  external pressure =       -5.61 kB  Pullay stress =        0.00 kB
 VOLUME and BASIS-vectors are now :
 -----------------------------------------------------------------------------
  energy-cutoff  :      600.00
  volume of cell :      178.00
      direct lattice vectors                 reciprocal lattice vectors
     5.514800325  0.000000000  0.000000000     0.181330228  0.104691056 -0.000000000
    -2.757400163  4.775957179  0.000000000    -0.000000000  0.209382112  0.000000000
     0.000000000  0.000000000  6.758333182     0.000000000 -0.000000000  0.147965478
  length of vectors
     5.514800325  5.514800325  6.758333182     0.209382112  0.209382112  0.147965478

VASP's OUTCAR for Sr3Ti2RuO9, relaxed in r2SCAN+D4
  FREE ENERGIE OF THE ION-ELECTRON SYSTEM (eV)
  ---------------------------------------------------
  free  energy   TOTEN  =      -215.40338747 eV
  energy  without entropy=     -215.39258262  energy(sigma->0) =     -215.39798504
  Edisp (eV):   -1.17454
  in kB      -6.05228    -6.05228    -5.57204    -0.00000     0.00000    -0.00000
  external pressure =       -5.89 kB  Pullay stress =        0.00 kB
 VOLUME and BASIS-vectors are now :
 -----------------------------------------------------------------------------
  energy-cutoff  :      600.00
  volume of cell :      178.61
      direct lattice vectors                 reciprocal lattice vectors
     5.521007777  0.000000000  0.000000000     0.181126352  0.104573348 -0.000000000
    -2.760503889  4.781332989  0.000000000    -0.000000000  0.209146697  0.000000000
     0.000000000  0.000000000  6.766024596     0.000000000 -0.000000000  0.147797275
  length of vectors
     5.521007777  5.521007777  6.766024596     0.209146697  0.209146697  0.147797275
